# Phonons of S27 in DFT: Fr3Pd5

Calculated with VASP (r²SCAN+rVV10) and phonopy.

## The displacements

| Run | Atom | Displacement (Å) | Energy above the undisplaced cell (meV) | Restoring force over displacement (eV/Å²) | Electronic steps |
| --- | --- | --- | --- | --- | --- |
| 1 | Pd 1 | 0.0200 0.0000 0.0000 | 1.83 | 9.737 | 19 |
| 2 | Pd 1 | 0.0095 0.0176 −0.0000 | 1.11 | 4.600 | 19 |
| 3 | Pd 1 | −0.0026 −0.0016 0.0198 | 2.15 | 10.539 | 18 |
| 4 | Pd 3 | 0.0200 0.0000 0.0000 | 2.27 | 11.333 | 18 |
| 5 | Pd 3 | 0.0095 0.0176 −0.0000 | 1.27 | 4.680 | 18 |
| 6 | Pd 3 | −0.0026 −0.0016 0.0198 | 2.31 | 10.595 | 18 |
| 7 | Pd 5 | 0.0200 0.0000 0.0000 | 2.58 | 12.481 | 19 |
| 8 | Pd 5 | 0.0095 0.0176 −0.0000 | 0.75 | 3.933 | 18 |
| 9 | Pd 5 | −0.0026 −0.0016 0.0198 | 2.41 | 10.662 | 17 |
| 10 | Pd 7 | 0.0200 0.0000 0.0000 | 2.09 | 9.528 | 18 |
| 11 | Pd 7 | 0.0095 0.0176 −0.0000 | 1.18 | 4.241 | 17 |
| 12 | Pd 7 | −0.0026 −0.0016 0.0198 | 1.94 | 10.729 | 18 |
| 13 | Pd 9 | 0.0200 0.0000 0.0000 | 2.26 | 10.611 | 18 |
| 14 | Pd 9 | 0.0095 0.0176 −0.0000 | 1.08 | 3.802 | 17 |
| 15 | Pd 9 | −0.0026 −0.0016 0.0198 | 1.70 | 10.643 | 17 |
| 16 | Pd 11 | 0.0200 0.0000 0.0000 | 2.12 | 10.444 | 19 |
| 17 | Pd 11 | 0.0095 0.0176 −0.0000 | 0.85 | 4.819 | 18 |
| 18 | Pd 11 | −0.0026 −0.0016 0.0198 | 1.77 | 10.698 | 17 |
| 19 | Pd 13 | 0.0200 0.0000 0.0000 | 2.03 | 9.606 | 18 |
| 20 | Pd 13 | 0.0095 0.0176 −0.0000 | 0.58 | 4.724 | 18 |
| 21 | Pd 13 | −0.0026 −0.0016 0.0198 | 2.05 | 10.729 | 18 |
| 22 | Pd 15 | 0.0200 0.0000 0.0000 | 2.22 | 12.510 | 18 |
| 23 | Pd 15 | 0.0095 0.0176 −0.0000 | 0.93 | 4.214 | 18 |
| 24 | Pd 15 | −0.0026 −0.0016 0.0198 | 2.00 | 10.729 | 19 |
| 25 | Pd 17 | 0.0200 0.0000 0.0000 | 1.71 | 9.646 | 17 |
| 26 | Pd 17 | 0.0095 0.0176 −0.0000 | 0.52 | 4.114 | 18 |
| 27 | Pd 17 | −0.0026 −0.0016 0.0198 | 2.23 | 10.530 | 18 |
| 28 | Pd 19 | 0.0200 0.0000 0.0000 | 2.34 | 11.371 | 18 |
| 29 | Pd 19 | 0.0095 0.0176 −0.0000 | 0.55 | 3.774 | 17 |
| 30 | Pd 19 | −0.0026 −0.0016 0.0198 | 2.62 | 10.771 | 19 |
| 31 | Fr 21 | 0.0200 0.0000 0.0000 | 0.40 | 0.666 | 17 |
| 32 | Fr 21 | 0.0095 0.0176 −0.0000 | 1.16 | 2.642 | 18 |
| 33 | Fr 21 | −0.0026 −0.0016 0.0198 | 0.15 | 0.669 | 19 |
| 34 | Fr 23 | 0.0200 0.0000 0.0000 | −0.06 | 0.626 | 17 |
| 35 | Fr 23 | 0.0095 0.0176 −0.0000 | −0.11 | 2.565 | 18 |
| 36 | Fr 23 | −0.0026 −0.0016 0.0198 | 0.16 | 0.761 | 18 |
| 37 | Fr 25 | 0.0200 0.0000 0.0000 | 0.11 | 0.657 | 17 |
| 38 | Fr 25 | 0.0095 0.0176 −0.0000 | −0.11 | 2.562 | 19 |
| 39 | Fr 25 | −0.0026 −0.0016 0.0198 | 0.05 | 0.641 | 17 |
| 40 | Fr 27 | 0.0200 0.0000 0.0000 | 0.16 | 0.731 | 18 |
| 41 | Fr 27 | 0.0095 0.0176 −0.0000 | 0.79 | 2.608 | 17 |
| 42 | Fr 27 | −0.0026 −0.0016 0.0198 | 0.10 | 0.587 | 17 |
| 43 | Fr 29 | 0.0200 0.0000 0.0000 | 0.09 | 0.719 | 19 |
| 44 | Fr 29 | 0.0095 0.0176 −0.0000 | 0.26 | 2.734 | 17 |
| 45 | Fr 29 | −0.0026 −0.0016 0.0198 | 0.17 | 0.586 | 17 |
| 46 | Fr 31 | 0.0200 0.0000 0.0000 | −0.01 | 0.614 | 19 |
| 47 | Fr 31 | 0.0095 0.0176 −0.0000 | 0.78 | 2.510 | 18 |
| 48 | Fr 31 | −0.0026 −0.0016 0.0198 | 0.24 | 0.757 | 18 |
| 49 | Pd 1 | −0.0200 −0.0000 −0.0000 | 2.07 | 9.785 | 17 |
| 50 | Pd 1 | −0.0095 −0.0176 0.0000 | 0.77 | 4.753 | 17 |
| 51 | Pd 1 | 0.0026 0.0016 −0.0198 | 2.07 | 10.584 | 23 |
| 52 | Pd 3 | −0.0200 −0.0000 −0.0000 | 2.27 | 11.459 | 17 |
| 53 | Pd 3 | −0.0095 −0.0176 0.0000 | 0.62 | 4.776 | 17 |
| 54 | Pd 3 | 0.0026 0.0016 −0.0198 | 1.92 | 10.713 | 18 |
| 55 | Pd 5 | −0.0200 −0.0000 −0.0000 | 2.40 | 12.504 | 17 |
| 56 | Pd 5 | −0.0095 −0.0176 0.0000 | 0.81 | 3.926 | 17 |
| 57 | Pd 5 | 0.0026 0.0016 −0.0198 | 1.87 | 10.867 | 18 |
| 58 | Pd 7 | −0.0200 −0.0000 −0.0000 | 1.69 | 9.525 | 19 |
| 59 | Pd 7 | −0.0095 −0.0176 0.0000 | 0.51 | 4.204 | 19 |
| 60 | Pd 7 | 0.0026 0.0016 −0.0198 | 2.34 | 10.800 | 18 |
| 61 | Pd 9 | −0.0200 −0.0000 −0.0000 | 1.93 | 10.422 | 17 |
| 62 | Pd 9 | −0.0095 −0.0176 0.0000 | 0.42 | 3.745 | 19 |
| 63 | Pd 9 | 0.0026 0.0016 −0.0198 | 2.51 | 10.548 | 19 |
| 64 | Pd 11 | −0.0200 −0.0000 −0.0000 | 2.02 | 10.420 | 18 |
| 65 | Pd 11 | −0.0095 −0.0176 0.0000 | 1.04 | 4.684 | 19 |
| 66 | Pd 11 | 0.0026 0.0016 −0.0198 | 2.47 | 10.584 | 19 |
| 67 | Pd 13 | −0.0200 −0.0000 −0.0000 | 1.78 | 9.585 | 18 |
| 68 | Pd 13 | −0.0095 −0.0176 0.0000 | 1.25 | 4.473 | 18 |
| 69 | Pd 13 | 0.0026 0.0016 −0.0198 | 2.20 | 10.639 | 19 |
| 70 | Pd 15 | −0.0200 −0.0000 −0.0000 | 2.76 | 12.570 | 17 |
| 71 | Pd 15 | −0.0095 −0.0176 0.0000 | 0.75 | 4.228 | 17 |
| 72 | Pd 15 | 0.0026 0.0016 −0.0198 | 2.29 | 10.857 | 19 |
| 73 | Pd 17 | −0.0200 −0.0000 −0.0000 | 2.11 | 9.653 | 17 |
| 74 | Pd 17 | −0.0095 −0.0176 0.0000 | 1.07 | 3.969 | 17 |
| 75 | Pd 17 | 0.0026 0.0016 −0.0198 | 1.98 | 10.560 | 17 |
| 76 | Pd 19 | −0.0200 −0.0000 −0.0000 | 2.19 | 11.451 | 18 |
| 77 | Pd 19 | −0.0095 −0.0176 0.0000 | 0.95 | 3.737 | 20 |
| 78 | Pd 19 | 0.0026 0.0016 −0.0198 | 1.66 | 10.661 | 17 |
| 79 | Fr 21 | −0.0200 −0.0000 −0.0000 | −0.14 | 0.651 | 18 |
| 80 | Fr 21 | −0.0095 −0.0176 0.0000 | −0.10 | 2.700 | 19 |
| 81 | Fr 21 | 0.0026 0.0016 −0.0198 | 0.12 | 0.671 | 18 |
| 82 | Fr 23 | −0.0200 −0.0000 −0.0000 | 0.31 | 0.615 | 17 |
| 83 | Fr 23 | −0.0095 −0.0176 0.0000 | 1.12 | 2.512 | 18 |
| 84 | Fr 23 | 0.0026 0.0016 −0.0198 | 0.14 | 0.729 | 17 |
| 85 | Fr 25 | −0.0200 −0.0000 −0.0000 | 0.14 | 0.645 | 18 |
| 86 | Fr 25 | −0.0095 −0.0176 0.0000 | 1.11 | 2.484 | 19 |
| 87 | Fr 25 | 0.0026 0.0016 −0.0198 | 0.21 | 0.666 | 18 |
| 88 | Fr 27 | −0.0200 −0.0000 −0.0000 | 0.13 | 0.716 | 18 |
| 89 | Fr 27 | −0.0095 −0.0176 0.0000 | 0.25 | 2.624 | 17 |
| 90 | Fr 27 | 0.0026 0.0016 −0.0198 | 0.13 | 0.589 | 17 |
| 91 | Fr 29 | −0.0200 −0.0000 −0.0000 | 0.19 | 0.721 | 18 |
| 92 | Fr 29 | −0.0095 −0.0176 0.0000 | 0.82 | 2.702 | 17 |
| 93 | Fr 29 | 0.0026 0.0016 −0.0198 | 0.06 | 0.592 | 18 |
| 94 | Fr 31 | −0.0200 −0.0000 −0.0000 | 0.26 | 0.617 | 17 |
| 95 | Fr 31 | −0.0095 −0.0176 0.0000 | 0.24 | 2.580 | 18 |
| 96 | Fr 31 | 0.0026 0.0016 −0.0198 | 0.05 | 0.722 | 17 |

## The run that the report quotes

```
DAV:  11    -0.116359645104E+04   -0.20285E-04   -0.27141E-03 12528   0.544E-01    0.128E-01
DAV:  12    -0.116359647492E+04   -0.23880E-04   -0.11870E-03 12624   0.299E-01    0.561E-02
DAV:  13    -0.116359647646E+04   -0.15459E-05   -0.40027E-04 13168   0.169E-01    0.348E-02
DAV:  14    -0.116359648970E+04   -0.13235E-04   -0.14168E-04 12992   0.750E-02    0.233E-02
DAV:  15    -0.116359650017E+04   -0.10472E-04   -0.33168E-05 11744   0.420E-02    0.127E-02
DAV:  16    -0.116359650497E+04   -0.47986E-05   -0.77551E-06  7056   0.328E-02    0.559E-03
DAV:  17    -0.116359650487E+04    0.10137E-06   -0.26781E-06  4968   0.186E-02
   1 F= -.11635965E+04 E0= -.11635464E+04  d E =-.100235E+00
```

```
  FREE ENERGIE OF THE ION-ELECTRON SYSTEM (eV)
  ---------------------------------------------------
  free  energy   TOTEN  =     -1163.59650487 eV

  energy  without entropy=    -1163.49626967  energy(sigma->0) =    -1163.54638727
 POSITION                                       TOTAL-FORCE (eV/Angst)
 -----------------------------------------------------------------------------------
     12.24774      4.57463      3.65817        -0.011333      0.002617     -0.032340
      7.02650      4.56564      3.65737        -0.000504     -0.006563     -0.002448
      3.01531      3.86624     10.47991        -0.004026     -0.017226     -0.015992
      8.23654      3.87523     10.48071         0.001488     -0.015681     -0.016904
     10.92175      4.09385      5.92568        -0.094871      0.008091     -0.010712
      5.70052      4.08486      5.92488        -0.083624      0.003212     -0.012553
      9.59453      4.21020      8.22680        -0.014230     -0.004970      0.012096
      4.37329      4.20121      8.22600        -0.024211     -0.009098     -0.019034
      3.18477      4.68318      1.39105        -0.007609     -0.009715      0.022407
      8.40600      4.69217      1.39185        -0.002506     -0.011225      0.021749
     11.01640      4.19277      1.34864        -0.002712      0.001874      0.020074
      5.79516      4.18378      1.34785        -0.001550      0.002411      0.024083
      1.76460      3.50981      8.17180        -0.019879      0.007607      0.033912
      6.98584      3.51879      8.17260        -0.006329      0.014549      0.004651
      3.06762      4.00261      5.91591         0.265449     -0.010743      0.011564
      8.30886      4.01163      5.91671         0.010475     -0.013903      0.009608
      4.41673      3.92349      3.60306        -0.005694      0.004094      0.018178
      9.63796      3.93248      3.60385         0.005117      0.003248     -0.009923
     10.84750      3.51490     10.45251        -0.006920      0.011314     -0.025789
      5.62626      3.50592     10.45172        -0.005574      0.011839     -0.027632
      4.29446      6.96238      4.46088        -0.012234     -0.031283     -0.003170
      9.51569      6.97136      4.46168        -0.012529     -0.025365     -0.005182
      3.69710      1.73198      0.09437         0.008680      0.027321      0.002773
      8.91834      1.74097      0.09517         0.008700      0.027223      0.002646
      1.68163      1.41170      3.94605        -0.000151      0.025641      0.003180
      6.90287      1.42068      3.94685         0.000447      0.031409      0.006308
     12.23425      6.65363      8.18751         0.000061     -0.009591      0.001734
      7.01301      6.64464      8.18671         0.000177     -0.012994     -0.000587
      9.64607      1.12977      7.70269         0.001207      0.012149     -0.000710
      4.42483      1.12079      7.70189         0.001135      0.016529     -0.002558
     11.51366      7.32145      0.61154         0.006771     -0.015989     -0.004745
      6.29242      7.31246      0.61075         0.006780     -0.016782     -0.004682
 -----------------------------------------------------------------------------------
    total drift:                               -0.001287      0.007340      0.000025
```

## Frequencies at the wave vectors that the supercell holds, in THz

(0.500, 0.500, 0.000): 0.38 0.44 0.50 0.54 0.62 0.63 0.70 0.71 0.79 0.80 0.94 0.95 1.19 1.20 1.33 1.34 1.47 1.48 1.89 1.90 2.25 2.28 2.32 2.37 2.57 2.59 2.78 2.79 3.02 3.02 3.25 3.26 3.79 3.80 4.55 4.56 4.98 5.00 5.18 5.20 5.54 5.56 5.89 5.93 6.25 6.25 6.30 6.31
